# A search for the easiest sulfiding for S13: RbCu2BO3

Its self-consistent runs, the preliminary ones and those for corrections included. Energies and band edges depend on the cutoff and k-points, and different programs and functionals share no zero
| Program | Functional | Cutoff (eV) | Cell | Å³/atom | k-points | Energy (eV) | Pressure (GPa) | Largest force (eV/Å) |
| --- | --- | --- | --- | --- | --- | --- | --- | --- |
| VASP | r2scan+rvv10 (spin) | 500 | Cu2O2 | 10.677 | 42 | −35.73753 |  | 0.0055 |
| VASP | r2scan+rvv10 (spin) | 600 | Cu2O2 | 10.638 | 57 | −35.72753 | −0.045 | 0.0028 |
| VASP | r2scan+rvv10 | 500 | Cu2O2 | 10.638 | 86 | −35.61277 |  | 0.0047 |
| VASP | r2scan+rvv10 (spin) | 500 | Cu2O2 | 10.638 | 86 | −35.73979 |  | 0.0046 |
| VASP | r2scan+rvv10 (spin) | 500 | Cu2O2 | 10.638 | 86 | −35.78829 |  | 0.0045 |
| VASP | r2scan+rvv10 (spin) | 500 | Cu4O4 | 10.638 | 48 | −71.57900 |  | 0.0021 |
| VASP | r2scan+rvv10 (spin) | 500 | Cu4O4 | 10.638 | 48 | −71.57279 |  | 0.0023 |
| VASP | r2scan+rvv10 (spin) | 500 | Cu4O4 | 10.638 | 50 | −71.60524 |  | 0.1669 |
| VASP | r2scan+rvv10 (spin) | 500 | Cu2O2 | 10.638 | 95 | −35.73916 |  | 0.0037 |
| VASP | r2scan+rvv10 (spin) | 500 | Cu8O8 | 10.638 | 24 | −143.19533 |  | 0.0030 |
| VASP | r2scan+rvv10 (spin) | 500 | Cu4O4 | 10.638 | 44 | −71.63940 |  | 0.0031 |
| VASP | r2scan+rvv10 (spin) | 500 | Cu2O2 | 10.638 | 88 | −35.73870 |  | 0.0046 |
| VASP | r2scan+rvv10 (spin) | 600 | Cu4O4 | 10.655 | 21 | −71.61344 | 0.155 | 0.0060 |
| VASP | r2scan+rvv10 | 600 | Cu2O2 | 10.624 | 57 | −35.60778 | −0.083 | 0.0118 |
| VASP | r2scan+rvv10 (spin) | 600 | Cu4O4 | 10.655 | 58 | −71.61342 | −0.013 | 0.0072 |
| VASP | r2scan+rvv10 | 600 | Cu2O2 | 10.624 | 694 | −35.60685 | −0.086 | 0.0123 |
| VASP | r2scan+rvv10 (spin) | 500 | Rb6B6O12 | 16.156 | 6 | −267.52810 |  | 0.0870 |
| VASP | r2scan+rvv10 | 600 | Rb6B6O12 | 15.661 | 4 | −267.56928 | 0.025 | 0.0050 |
| VASP | r2scan+rvv10 | 600 | Rb6B6O12 | 15.661 | 13 | −267.57117 | 0.015 | 0.0049 |
| VASP | r2scan+rvv10 | 600 | S1H2 | 650.000 | 1 | −14.82476 | −0.001 | 0.0002 |
| VASP | r2scan+rvv10 | 600 | O1H2 | 650.000 | 1 | −15.06425 | −0.002 | 0.0013 |
| VASP | r2scan+rvv10 | 600 | O1H2 | 650.000 | 1 | −15.06426 | −0.002 | 0.0012 |
| VASP | r2scan+rvv10 (spin) | 500 | Rb8B16O28 | 12.944 | 7 | −539.64982 |  | 0.1028 |
| VASP | r2scan+rvv10 | 600 | Rb8B16O28 | 12.545 | 4 | −539.77757 | 0.101 | 0.0070 |
| VASP | r2scan+rvv10 | 600 | Rb8B16O28 | 12.545 | 22 | −539.77835 | −0.012 | 0.0070 |
| VASP | r2scan+rvv10 (spin) | 500 | Rb1Cu4S3 | 18.176 | 9 | −85.80377 |  | 0.0302 |
| VASP | r2scan+rvv10 | 600 | Rb1Cu4S3 | 17.549 | 15 | −85.81016 | 0.071 | 0.0079 |
| VASP | r2scan+rvv10 (spin) | 500 | Rb1Cu4S3 | 17.549 | 30 | −85.80959 |  | 0.0238 |
| VASP | r2scan+rvv10 | 500 | Rb1Cu4S3 | 17.549 | 30 | −85.80959 |  | 0.0217 |
| VASP | r2scan+rvv10 | 600 | Rb1Cu4S3 | 17.549 | 42 | −85.80782 | 0.041 | 0.0127 |
| VASP | r2scan+rvv10 (spin) | 500 | Rb1Cu2S2 | 20.209 | 12 | −56.18733 |  | 0.0212 |
| VASP | r2scan+rvv10 | 600 | Rb1Cu2S2 | 19.685 | 14 | −56.19201 | 0.098 | 0.0008 |
| VASP | r2scan+rvv10 (spin) | 500 | Rb1Cu2S2 | 19.685 | 30 | −56.18550 |  | 0.0369 |
| VASP | r2scan+rvv10 | 500 | Rb1Cu2S2 | 19.685 | 30 | −56.18550 |  | 0.0356 |
| VASP | r2scan+rvv10 | 600 | Rb1Cu2S2 | 19.685 | 60 | −56.18077 | 0.061 | 0.0196 |
